# A search under pressure: NaInAgHgO2

DFT here is VASP in r²SCAN+rVV10.

S2 at 5 GPa, as DFT relaxed it:
Cm; a 16.623, b 3.165, c 20.863, α 90.0, β 106.9, γ 90.0
Na 2a 0.793 0.500 0.009
Na 2a 0.108 0.500 0.270
Na 2a 0.959 0.000 0.010
Na 2a 0.783 0.500 0.270
Na 2a 0.626 0.000 0.008
Na 2a 0.979 0.000 0.747
In 2a 0.786 0.000 0.141
In 2a 0.299 0.500 0.876
In 2a 0.952 0.500 0.145
In 2a 0.967 0.500 0.879
In 2a 0.619 0.500 0.140
In 2a 0.132 0.000 0.875
Ag 2a 0.232 0.000 0.501
Ag 2a 0.292 0.500 0.723
Ag 2a 0.884 0.000 0.527
Ag 2a 0.012 0.500 0.622
Ag 2a 0.185 0.500 0.598
Ag 2a 0.919 0.500 0.421
Hg 2a 0.848 0.500 0.632
Hg 2a 0.954 0.000 0.314
Hg 2a 0.050 0.000 0.515
Hg 2a 0.767 0.000 0.391
Hg 2a 0.100 0.500 0.408
Hg 2a 0.141 0.000 0.704
O 2a 0.877 0.000 0.084
O 2a 0.210 0.500 0.935
O 2a 0.392 0.500 0.820
O 2a 0.860 0.500 0.199
O 2a 0.041 0.500 0.084
O 2a 0.376 0.000 0.936
O 2a 0.053 0.500 0.819
O 2a 0.032 0.000 0.202
O 2a 0.708 0.500 0.082
O 2a 0.044 0.000 0.937
O 2a 0.224 0.000 0.819
O 2a 0.697 0.000 0.202
Na has 3 or 6 O at 2.24–2.40 Å; In has 6 O at 2.15–2.22 Å; Ag has 0 or 1 O at 2.21 Å; Hg has 0 to 3 O at 2.39–2.99 Å; Ag–Ag contacts of 2.71 Å.

VASP's OSZICAR for S2 at 5 GPa, and the stress from its OUTCAR, to which the script adds a correction for the finite basis (the Pulay stress):
       N       E                     dE             d eps       ncg     rms          rms(c)
DAV:   1    -0.808310672256E+03   -0.80831E+03   -0.12031E+02 42856   0.180E+02    0.918E+01
DAV:   2    -0.198278798551E+04   -0.11745E+04   -0.23504E+03 42832   0.499E+02    0.382E+02
DAV:   3    -0.113720549169E+04    0.84558E+03   -0.20051E+03 44726   0.341E+02    0.246E+02
DAV:   4    -0.787391009649E+03    0.34981E+03   -0.30092E+02 44008   0.186E+02    0.609E+01
DAV:   5    -0.718809483807E+03    0.68582E+02   -0.19521E+02 43416   0.110E+02    0.432E+01
DAV:   6    -0.697329483250E+03    0.21480E+02   -0.82932E+01 44976   0.563E+01    0.327E+01
DAV:   7    -0.689688245043E+03    0.76412E+01   -0.24355E+01 45648   0.347E+01    0.298E+01
DAV:   8    -0.684041710355E+03    0.56465E+01   -0.80684E+00 44536   0.215E+01    0.209E+01
DAV:   9    -0.677662717770E+03    0.63790E+01   -0.67089E+00 44960   0.211E+01    0.161E+01
DAV:  10    -0.673920563882E+03    0.37422E+01   -0.39807E+00 44872   0.147E+01    0.120E+01
DAV:  11    -0.671938790798E+03    0.19818E+01   -0.24609E+00 45760   0.123E+01    0.860E+00
DAV:  12    -0.670787097019E+03    0.11517E+01   -0.14446E+00 45712   0.103E+01    0.581E+00
DAV:  13    -0.670392534816E+03    0.39456E+00   -0.10305E+00 43912   0.791E+00    0.481E+00
DAV:  14    -0.670101308556E+03    0.29123E+00   -0.24906E-01 45808   0.410E+00    0.393E+00
DAV:  15    -0.669727117480E+03    0.37419E+00   -0.14797E-01 44568   0.488E+00    0.270E+00
DAV:  16    -0.669467370745E+03    0.25975E+00   -0.29213E-01 43248   0.674E+00    0.166E+00
DAV:  17    -0.669395392156E+03    0.71979E-01   -0.23835E-01 46144   0.382E+00    0.138E+00
DAV:  18    -0.669349280393E+03    0.46112E-01   -0.77616E-02 44520   0.213E+00    0.127E+00
DAV:  19    -0.669289668004E+03    0.59612E-01   -0.43121E-02 43720   0.306E+00    0.767E-01
DAV:  20    -0.669284712744E+03    0.49553E-02   -0.50594E-02 46664   0.175E+00    0.819E-01
DAV:  21    -0.669268781264E+03    0.15931E-01   -0.10732E-02 44224   0.174E+00    0.536E-01
DAV:  22    -0.669263190139E+03    0.55911E-02   -0.15174E-02 45160   0.121E+00    0.370E-01
DAV:  23    -0.669264243751E+03   -0.10536E-02   -0.87934E-03 44808   0.674E-01    0.366E-01
DAV:  24    -0.669263200283E+03    0.10435E-02   -0.10889E-03 40696   0.474E-01    0.307E-01
DAV:  25    -0.669262173139E+03    0.10271E-02   -0.83894E-04 31208   0.455E-01    0.253E-01
DAV:  26    -0.669261863249E+03    0.30989E-03   -0.12039E-03 40544   0.303E-01    0.240E-01
DAV:  27    -0.669261950751E+03   -0.87502E-04   -0.66537E-04 35416   0.193E-01    0.220E-01
DAV:  28    -0.669261984573E+03   -0.33823E-04   -0.39909E-05 22488   0.763E-02    0.212E-01
DAV:  29    -0.669262040152E+03   -0.55578E-04   -0.38765E-05 22448   0.125E-01    0.188E-01
DAV:  30    -0.669262053105E+03   -0.12954E-04   -0.38641E-04 33880   0.203E-01    0.173E-01
DAV:  31    -0.669262019177E+03    0.33929E-04   -0.12651E-04 28976   0.971E-02    0.165E-01
DAV:  32    -0.669262000805E+03    0.18372E-04   -0.17334E-05 17080   0.595E-02    0.161E-01
DAV:  33    -0.669261990675E+03    0.10130E-04   -0.81428E-06 16016   0.535E-02
   1 F= -.66926199E+03 E0= -.66925271E+03  d E =-.185649E-01
  in kB      46.05157    45.76216    47.18171    -0.00000    -0.00000    -0.26053
  external pressure =       46.33 kB  Pullay stress =        0.00 kB

S1 at 5 GPa, as DFT relaxed it:
Cm; a 16.616, b 3.162, c 20.862, α 90.0, β 106.7, γ 90.0
Na 2a 0.208 0.500 0.992
Na 2a 0.894 0.500 0.731
Na 2a 0.043 0.000 0.990
Na 2a 0.220 0.500 0.730
Na 2a 0.375 0.000 0.992
Na 2a 0.022 0.000 0.252
In 2a 0.216 0.000 0.860
In 2a 0.702 0.500 0.124
In 2a 0.049 0.500 0.855
In 2a 0.033 0.500 0.121
In 2a 0.383 0.500 0.860
In 2a 0.868 0.000 0.126
Ag 2a 0.775 0.000 0.498
Ag 2a 0.708 0.500 0.276
Ag 2a 0.122 0.000 0.475
Ag 2a 0.852 0.000 0.291
Ag 2a 0.822 0.500 0.399
Ag 2a 0.086 0.500 0.580
Hg 2a 0.159 0.500 0.370
Hg 2a 0.049 0.000 0.686
Hg 2a 0.954 0.000 0.487
Hg 2a 0.986 0.500 0.368
Hg 2a 0.238 0.000 0.610
Hg 2a 0.904 0.500 0.594
O 2a 0.125 0.000 0.916
O 2a 0.791 0.500 0.066
O 2a 0.608 0.500 0.179
O 2a 0.142 0.500 0.801
O 2a 0.960 0.500 0.917
O 2a 0.625 0.000 0.064
O 2a 0.947 0.500 0.182
O 2a 0.970 0.000 0.799
O 2a 0.294 0.500 0.918
O 2a 0.956 0.000 0.063
O 2a 0.777 0.000 0.182
O 2a 0.305 0.000 0.799
Na has 3 or 6 O at 2.24–2.40 Å; In has 6 O at 2.15–2.22 Å; Ag has 0 or 1 O at 2.21–2.26 Å; Hg has 0 or 3 O at 2.92–3.00 Å; Ag–Ag contacts of 2.72 Å.

VASP's OSZICAR for S1 at 5 GPa, and the stress from its OUTCAR, to which the script adds a correction for the finite basis (the Pulay stress):
       N       E                     dE             d eps       ncg     rms          rms(c)
DAV:   1    -0.680087477718E+03   -0.68009E+03   -0.52783E+01 43120   0.872E+01    0.378E+01
DAV:   2    -0.675261083124E+03    0.48264E+01   -0.81896E+01 46160   0.848E+01    0.419E+01
DAV:   3    -0.669255324448E+03    0.60058E+01   -0.20803E+01 46420   0.337E+01    0.113E+01
DAV:   4    -0.669434732423E+03   -0.17941E+00   -0.25028E+00 47170   0.999E+00    0.923E+00
DAV:   5    -0.669349431717E+03    0.85301E-01   -0.32837E-01 47750   0.509E+00    0.609E+00
DAV:   6    -0.669281561134E+03    0.67871E-01   -0.30872E-01 46880   0.492E+00    0.109E+00
DAV:   7    -0.669293939122E+03   -0.12378E-01   -0.13897E-01 46540   0.264E+00    0.828E-01
DAV:   8    -0.669294681467E+03   -0.74235E-03   -0.14096E-02 47800   0.101E+00    0.805E-01
DAV:   9    -0.669294589528E+03    0.91939E-04   -0.19767E-03 44800   0.396E-01    0.714E-01
DAV:  10    -0.669294214498E+03    0.37503E-03   -0.20067E-03 44050   0.591E-01    0.239E-01
DAV:  11    -0.669294104394E+03    0.11010E-03   -0.91228E-04 46700   0.311E-01    0.180E-01
DAV:  12    -0.669294041659E+03    0.62734E-04   -0.21932E-04 39280   0.175E-01    0.106E-01
DAV:  13    -0.669294001828E+03    0.39831E-04   -0.63311E-05 28640   0.869E-02    0.749E-02
DAV:  14    -0.669293987162E+03    0.14666E-04   -0.30723E-05 21370   0.840E-02    0.322E-02
DAV:  15    -0.669293972619E+03    0.14544E-04   -0.29017E-05 21130   0.767E-02    0.124E-02
DAV:  16    -0.669293968563E+03    0.40560E-05   -0.19678E-05 18200   0.522E-02
   1 F= -.66929397E+03 E0= -.66928686E+03  d E =-.142174E-01
  in kB      46.43088    47.11609    47.01994     0.00000    -0.00000    -0.20891
  external pressure =       46.86 kB  Pullay stress =        0.00 kB

S3 at 5 GPa, as DFT relaxed it:
Cm; a 16.651, b 3.166, c 20.884, α 90.0, β 107.3, γ 90.0
Na 2a 0.789 0.500 0.010
Na 2a 0.105 0.500 0.271
Na 2a 0.955 0.000 0.011
Na 2a 0.780 0.500 0.271
Na 2a 0.621 0.000 0.009
Na 2a 0.974 0.000 0.749
In 2a 0.782 0.000 0.141
In 2a 0.294 0.500 0.877
In 2a 0.949 0.500 0.146
In 2a 0.961 0.500 0.879
In 2a 0.615 0.500 0.141
In 2a 0.127 0.000 0.876
Ag 2a 0.235 0.000 0.499
Ag 2a 0.286 0.500 0.721
Ag 2a 0.884 0.000 0.526
Ag 2a 0.044 0.000 0.510
Ag 2a 0.013 0.500 0.616
Ag 2a 0.917 0.500 0.421
Hg 2a 0.853 0.500 0.634
Hg 2a 0.953 0.000 0.315
Hg 2a 0.764 0.000 0.390
Hg 2a 0.097 0.500 0.412
Hg 2a 0.133 0.000 0.708
Hg 2a 0.178 0.500 0.593
O 2a 0.873 0.000 0.085
O 2a 0.205 0.500 0.936
O 2a 0.386 0.500 0.820
O 2a 0.857 0.500 0.199
O 2a 0.038 0.500 0.085
O 2a 0.372 0.000 0.936
O 2a 0.048 0.500 0.820
O 2a 0.029 0.000 0.202
O 2a 0.704 0.500 0.083
O 2a 0.039 0.000 0.937
O 2a 0.218 0.000 0.821
O 2a 0.694 0.000 0.203
Na has 3 or 6 O at 2.23–2.40 Å; In has 6 O at 2.14–2.22 Å; Ag has 0 or 1 O at 2.23 Å; Hg has 0 to 3 O at 2.36–2.98 Å.

VASP's OSZICAR for S3 at 5 GPa, and the stress from its OUTCAR, to which the script adds a correction for the finite basis (the Pulay stress):
       N       E                     dE             d eps       ncg     rms          rms(c)
DAV:   1    -0.762541709939E+03   -0.76254E+03   -0.97107E+01 42752   0.177E+02    0.101E+02
DAV:   2    -0.158964578544E+04   -0.82710E+03   -0.14394E+03 41704   0.399E+02    0.302E+02
DAV:   3    -0.102349210864E+04    0.56615E+03   -0.11586E+03 45254   0.264E+02    0.174E+02
DAV:   4    -0.748681339081E+03    0.27481E+03   -0.22203E+02 41392   0.180E+02    0.642E+01
DAV:   5    -0.698017925895E+03    0.50663E+02   -0.29830E+02 44520   0.104E+02    0.498E+01
DAV:   6    -0.685625927771E+03    0.12392E+02   -0.40446E+01 44704   0.502E+01    0.395E+01
DAV:   7    -0.679854248828E+03    0.57717E+01   -0.12496E+01 45080   0.277E+01    0.310E+01
DAV:   8    -0.675916989579E+03    0.39373E+01   -0.59540E+00 45112   0.187E+01    0.234E+01
DAV:   9    -0.674818325213E+03    0.10987E+01   -0.20530E+00 46424   0.102E+01    0.203E+01
DAV:  10    -0.673888209292E+03    0.93012E+00   -0.54874E-01 46568   0.543E+00    0.179E+01
DAV:  11    -0.671089413167E+03    0.27988E+01   -0.10174E+00 36496   0.141E+01    0.112E+01
DAV:  12    -0.669587758310E+03    0.15017E+01   -0.25784E+00 39696   0.175E+01    0.482E+00
DAV:  13    -0.669858243406E+03   -0.27049E+00   -0.31917E+00 45512   0.798E+00    0.427E+00
DAV:  14    -0.669896033328E+03   -0.37790E-01   -0.18349E-01 41712   0.459E+00    0.527E+00
DAV:  15    -0.669648934464E+03    0.24710E+00   -0.11781E-01 45144   0.451E+00    0.404E+00
DAV:  16    -0.669480370894E+03    0.16856E+00   -0.11270E-01 44408   0.415E+00    0.298E+00
DAV:  17    -0.669304386502E+03    0.17598E+00   -0.24903E-01 41344   0.853E+00    0.641E-01
DAV:  18    -0.669334946887E+03   -0.30560E-01   -0.33540E-01 45832   0.275E+00    0.947E-01
DAV:  19    -0.669332838848E+03    0.21080E-02   -0.28646E-02 46424   0.127E+00    0.905E-01
DAV:  20    -0.669329817583E+03    0.30213E-02   -0.55136E-03 40640   0.920E-01    0.827E-01
DAV:  21    -0.669323666604E+03    0.61510E-02   -0.66895E-03 43912   0.128E+00    0.525E-01
DAV:  22    -0.669321735146E+03    0.19315E-02   -0.15839E-02 42112   0.146E+00    0.718E-01
DAV:  23    -0.669321430846E+03    0.30430E-03   -0.95286E-03 44784   0.740E-01    0.639E-01
DAV:  24    -0.669321543964E+03   -0.11312E-03   -0.21607E-03 41456   0.312E-01    0.610E-01
DAV:  25    -0.669321459761E+03    0.84204E-04   -0.30918E-04 31264   0.201E-01    0.575E-01
DAV:  26    -0.669321404583E+03    0.55178E-04   -0.81975E-04 41064   0.364E-01    0.408E-01
DAV:  27    -0.669321255407E+03    0.14918E-03   -0.53080E-04 37320   0.202E-01    0.315E-01
DAV:  28    -0.669321243795E+03    0.11611E-04   -0.12851E-04 29464   0.101E-01    0.297E-01
DAV:  29    -0.669321107385E+03    0.13641E-03   -0.43156E-05 22016   0.122E-01    0.256E-01
DAV:  30    -0.669321024927E+03    0.82459E-04   -0.31136E-04 36664   0.204E-01    0.168E-01
DAV:  31    -0.669321000660E+03    0.24266E-04   -0.16181E-04 31784   0.113E-01    0.123E-01
DAV:  32    -0.669321008363E+03   -0.77027E-05   -0.30626E-05 19160   0.662E-02
   1 F= -.66932101E+03 E0= -.66931216E+03  d E =-.177049E-01
  in kB      47.73998    47.79213    48.65387    -0.00000     0.00000    -0.08508
  external pressure =       48.06 kB  Pullay stress =        0.00 kB

Ag5Hg8 at 5 GPa, as DFT relaxed it:
I23; a 9.950, b 9.950, c 9.950, α 90.0, β 90.0, γ 90.0
Ag 8c 0.171 0.829 0.171
Ag 12d 0.000 0.000 0.356
Hg 24f 0.467 0.208 0.840
Hg 8c 0.385 0.385 0.615
Ag has 11 or 12 neighbours at 2.83–3.15 Å; Hg has 10 or 12 neighbours at 2.83–3.23 Å.

VASP's OSZICAR for Ag5Hg8 at 5 GPa, and the stress from its OUTCAR, to which the script adds a correction for the finite basis (the Pulay stress):
       N       E                     dE             d eps       ncg     rms          rms(c)
DAV:   1    -0.965733925077E+03   -0.96573E+03   -0.65955E+00  8456   0.160E+01    0.580E+00
DAV:   2    -0.965666824667E+03    0.67100E-01   -0.67652E-01 10528   0.459E+00    0.258E+00
DAV:   3    -0.965657088946E+03    0.97357E-02   -0.11384E-01 10104   0.141E+00    0.902E-01
DAV:   4    -0.965656001082E+03    0.10879E-02   -0.58962E-03  8416   0.608E-01    0.440E-01
DAV:   5    -0.965655673367E+03    0.32772E-03   -0.18674E-03  9392   0.260E-01    0.179E-01
DAV:   6    -0.965655527588E+03    0.14578E-03   -0.40659E-04  9760   0.859E-02    0.630E-02
DAV:   7    -0.965655546604E+03   -0.19017E-04   -0.16440E-05  4552   0.225E-02    0.442E-02
DAV:   8    -0.965655567501E+03   -0.20897E-04   -0.14479E-05  4208   0.188E-02    0.524E-03
DAV:   9    -0.965655575254E+03   -0.77525E-05   -0.53142E-06  3632   0.174E-02
   1 F= -.96565558E+03 E0= -.96564186E+03  d E =-.274236E-01
  in kB      46.11194    46.11194    46.11194    -0.00000     0.00000     0.00000
  external pressure =       46.11 kB  Pullay stress =        0.00 kB

Ag5Hg3 at 5 GPa, as DFT relaxed it:
C2/m; a 17.172, b 4.116, c 8.251, α 90.0, β 103.8, γ 90.0
Ag 4i 0.065 0.500 0.407
Ag 4i 0.186 0.500 0.218
Ag 4i 0.311 0.500 0.530
Ag 4i 0.064 0.500 0.908
Ag 4i 0.311 0.500 0.031
Hg 4i 0.438 0.500 0.342
Hg 4i 0.309 0.000 0.279
Hg 4i 0.434 0.500 0.844
Ag has 12 neighbours at 2.87–2.99 Å; Hg has 12 neighbours at 2.87–3.01 Å.

VASP's OSZICAR for Ag5Hg3 at 5 GPa, and the stress from its OUTCAR, to which the script adds a correction for the finite basis (the Pulay stress):
       N       E                     dE             d eps       ncg     rms          rms(c)
DAV:   1    -0.479488807125E+03   -0.47949E+03   -0.47008E+00 26752   0.149E+01    0.417E+00
DAV:   2    -0.479415677350E+03    0.73130E-01   -0.57299E-01 31488   0.618E+00    0.173E+00
DAV:   3    -0.479412307724E+03    0.33696E-02   -0.46870E-02 29192   0.147E+00    0.793E-01
DAV:   4    -0.479410610997E+03    0.16967E-02   -0.49063E-03 27424   0.600E-01    0.194E-01
DAV:   5    -0.479410587205E+03    0.23792E-04   -0.79567E-04 30368   0.295E-01    0.850E-02
DAV:   6    -0.479410631665E+03   -0.44461E-04   -0.13381E-04 28408   0.740E-02    0.406E-02
DAV:   7    -0.479410635974E+03   -0.43089E-05   -0.84812E-06 13232   0.220E-02
   1 F= -.47941064E+03 E0= -.47940130E+03  d E =-.186669E-01
  in kB      40.81677    44.05564    41.80678    -0.00000     0.00000    -2.47047
  external pressure =       42.23 kB  Pullay stress =        0.00 kB

NaInO2 at 5 GPa, as DFT relaxed it:
R-3m; a 3.196, b 3.196, c 15.858, α 90.0, β 90.0, γ 120.0
Na 3b 0.333 0.667 0.167
In 3a 0.000 0.000 0.000
O 6c 0.000 0.000 0.260
Na has 6 O at 2.36 Å; In has 6 O at 2.18 Å.

VASP's OSZICAR for NaInO2 at 5 GPa, and the stress from its OUTCAR, to which the script adds a correction for the finite basis (the Pulay stress):
       N       E                     dE             d eps       ncg     rms          rms(c)
DAV:   1    -0.448523057290E+02   -0.44852E+02   -0.44322E-01 16516   0.219E+01    0.240E+00
DAV:   2    -0.447758414984E+02    0.76464E-01   -0.18128E-01 20286   0.177E+01    0.111E+00
DAV:   3    -0.447786447039E+02   -0.28032E-02   -0.28856E-02 19580   0.214E+00    0.158E+00
DAV:   4    -0.447783344425E+02    0.31026E-03   -0.15278E-03 18576   0.184E+00    0.251E+00
DAV:   5    -0.447789470369E+02   -0.61259E-03   -0.33314E-03 17146   0.300E+00    0.261E-01
DAV:   6    -0.447789492106E+02   -0.21737E-05   -0.35862E-04 19938   0.206E-01    0.987E-02
DAV:   7    -0.447789466212E+02    0.25895E-05   -0.38693E-06 13752   0.320E-02    0.764E-02
DAV:   8    -0.447789357065E+02    0.10915E-04   -0.31413E-06 14120   0.955E-02    0.803E-03
DAV:   9    -0.447789368524E+02   -0.11459E-05   -0.11299E-06  9450   0.148E-02
   1 F= -.44778937E+02 E0= -.44778937E+02  d E =-.566075E-28
  in kB      49.57719    49.57719    45.77445    -0.00000    -0.00000    -0.00000
  external pressure =       48.31 kB  Pullay stress =        0.00 kB
